# A shear to the peak of the stress for S40: CoSn4S2N2O12

Its self-consistent runs, the preliminary ones and those for corrections included. Energies and band edges depend on the cutoff and k-points, and different programs and functionals share no zero. A gap that is reported also takes in k-points off these meshes
| Program | Functional | Cutoff (eV) | Cell | Å³/atom | k-points | Energy (eV) | Band edges on its mesh (eV) | Pressure (GPa) | Largest force (eV/Å) |
| --- | --- | --- | --- | --- | --- | --- | --- | --- | --- |
| Our DFT code | r2scan+rvv10 (spin) | 500 | Co2Sn8N4S4O24 | 14.474 | 10 | −77348.14748 | 6.1065 6.6966 | −0.215 | 0.6391 |
| Our DFT code | r2scan+rvv10 (spin) | 500 | Co2Sn8N4S4O24 | 14.259 | 20 | −77348.17972 | 6.3146 6.8701 | −0.099 | 0.2261 |
| Our DFT code | r2scan+rvv10 (spin) | 500 | Co2Sn8N4S4O24 | 13.986 | 20 | −77348.25880 | 6.5863 7.1280 | −0.095 | 0.0693 |
| Our DFT code | r2scan+rvv10 (spin) | 500 | Co2Sn8N4S4O24 | 13.990 | 20 | −77348.25486 | 6.5808 7.1217 | −0.001 | 0.0077 |
| Our DFT code | r2scan+rvv10 (spin) | 500 | Co2Sn8N4S4O24 | 13.990 | 52 | −77348.25487 | 6.5808 7.1217 | −0.001 | 0.0077 |
| Our DFT code | r2scan+rvv10 (spin) | 500 | Co2Sn8N4S4O24 | 13.990 | 34 | −77348.25488 | 6.5808 7.1217 | −0.001 | 0.0077 |
| Our DFT code | r2scan+rvv10 (spin) | 500 | Co2Sn8N4S4O24 | 13.990 | 32 | −77348.25415 | 6.5815 7.1223 | 0.003 | 0.0016 |
| Our DFT code | r2scan+rvv10 (spin) | 500 | Co2Sn8N4S4O24 | 14.130 | 32 | −77348.21984 | 6.4241 6.9445 | −0.749 | 0.0023 |
| Our DFT code | r2scan+rvv10 (spin) | 500 | Co2Sn8N4S4O24 | 14.130 | 32 | −77348.23880 | 6.4399 6.9778 | −0.411 | 0.0022 |
| Our DFT code | r2scan+rvv10 (spin) | 500 | Co2Sn8N4S4O24 | 14.130 | 32 | −77348.25024 | 6.4549 6.9826 | −0.136 | 0.0014 |
| Our DFT code | r2scan+rvv10 (spin) | 500 | Co2Sn8N4S4O24 | 13.990 | 32 | −77348.24495 | 6.5849 7.1214 | 0.001 | 0.0015 |
| Our DFT code | r2scan+rvv10 (spin) | 500 | Co2Sn8N4S4O24 | 13.990 | 32 | −77348.25253 | 6.5799 7.1222 | 0.012 | 0.0024 |
| Our DFT code | r2scan+rvv10 (spin) | 500 | Co2Sn8N4S4O24 | 13.992 | 32 | −77348.25417 | 6.5801 7.1205 | −0.000 | 0.0017 |
| Our DFT code | r2scan+rvv10 (spin) | 500 | Co2Sn8N4S4O24 | 13.996 | 32 | −77348.24271 | 6.5821 7.1245 | 0.040 | 0.0012 |
| Our DFT code | r2scan+rvv10 (spin) | 500 | Co2Sn8N4S4O24 | 14.026 | 32 | −77348.24304 | 6.5550 7.0947 | −0.001 | 0.0019 |
| Our DFT code | r2scan+rvv10 (spin) | 500 | Co2Sn8N4S4O24 | 14.023 | 32 | −77348.24305 | 6.5576 7.0974 | −0.000 | 0.0017 |
| Our DFT code | r2scan+rvv10 (spin) | 500 | Co2Sn8N4S4O24 | 14.065 | 32 | −77348.20997 | 6.5264 7.0656 | 0.027 | 0.0023 |
| Our DFT code | r2scan+rvv10 (spin) | 500 | Co2Sn8N4S4O24 | 14.078 | 32 | −77348.21028 | 6.5155 7.0537 | 0.001 | 0.0013 |
| Our DFT code | r2scan+rvv10 (spin) | 500 | Co2Sn8N4S4O24 | 14.078 | 32 | −77348.21027 | 6.5150 7.0532 | −0.001 | 0.0021 |
| Our DFT code | r2scan+rvv10 (spin) | 500 | Co2Sn8N4S4O24 | 14.134 | 32 | −77348.17553 | 6.4373 6.9785 | 0.001 | 0.0797 |
| Our DFT code | r2scan+rvv10 (spin) | 500 | Co2Sn8N4S4O24 | 14.134 | 32 | −77348.17687 | 6.4359 6.9787 | 0.018 | 0.0021 |
| Our DFT code | r2scan+rvv10 (spin) | 500 | Co2Sn8N4S4O24 | 14.158 | 32 | −77348.17744 | 6.4121 6.9516 | −0.009 | 0.0007 |
| Our DFT code | r2scan+rvv10 (spin) | 500 | Co2Sn8N4S4O24 | 14.153 | 32 | −77348.17760 | 6.4173 6.9576 | −0.001 | 0.0024 |
| Our DFT code | r2scan+rvv10 (spin) | 500 | Co2Sn8N4S4O24 | 14.051 | 32 | −77348.22882 | 6.5368 7.0783 | 0.004 | 0.0011 |
| Our DFT code | r2scan+rvv10 (spin) | 500 | Co2Sn8N4S4O24 | 14.058 | 32 | −77348.22886 | 6.5309 7.0716 | −0.000 | 0.0022 |
| Our DFT code | r2scan+rvv10 (spin) | 500 | Co2Sn8N4S4O24 | 14.106 | 32 | −77348.18600 | 6.4876 7.0232 | 0.003 | 0.0020 |
| Our DFT code | r2scan+rvv10 (spin) | 500 | Co2Sn8N4S4O24 | 14.105 | 32 | −77348.18606 | 6.4878 7.0233 | −0.002 | 0.0007 |
| Our DFT code | r2scan+rvv10 (spin) | 500 | Co2Sn8N4S4O24 | 14.092 | 32 | −77348.19874 | 6.5026 7.0392 | −0.003 | 0.0025 |
| Our DFT code | r2scan+rvv10 (spin) | 500 | Co2Sn8N4S4O24 | 14.088 | 32 | −77348.19875 | 6.5053 7.0421 | −0.001 | 0.0018 |
| Our DFT code | r2scan+rvv10 (spin) | 500 | Co2Sn8N4S4O24 | 14.119 | 32 | −77348.17534 | 6.4555 6.9958 | 0.009 | 0.0986 |
| Our DFT code | r2scan+rvv10 (spin) | 500 | Co2Sn8N4S4O24 | 14.119 | 32 | −77348.17944 | 6.4489 6.9896 | 0.024 | 0.0144 |
| Our DFT code | r2scan+rvv10 (spin) | 500 | Co2Sn8N4S4O24 | 14.119 | 32 | −77348.17957 | 6.4473 6.9908 | 0.026 | 0.0010 |
| Our DFT code | r2scan+rvv10 (spin) | 500 | Co2Sn8N4S4O24 | 14.148 | 32 | −77348.17981 | 6.4207 6.9619 | 0.007 | 0.0014 |
| Our DFT code | r2scan+rvv10 (spin) | 500 | Co2Sn8N4S4O24 | 14.158 | 32 | −77348.17983 | 6.4126 6.9531 | −0.000 | 0.0022 |
